# Thermal expansion and heat capacity: Na3Hg2HN6O19, polymorph S4

The nominal charges in Na3Hg2HN6O19 are Na +1, Hg +2, H +1, N +5 and O -2.

Thermal expansion and heat capacity of polymorph S4, from harmonic phonons in the learned potential
| At 300 K | Value | Error bar | The bar covers |
| --- | --- | --- | --- |
| Volume expansion, first order (10⁻⁶/K) | 80.3 | ±28.2 | supercell, mesh and strain; the two theories; the overall force ratio to DFT |
| Grüneisen parameter, αBV/Cv | 0.91 | ±0.32 | supercell, mesh and strain; the two theories; the overall force ratio to DFT |
| Cp (J/(K mol of atoms)) | 16.34 | ±0.26 | supercell, mesh and strain; the expansion's bar |
| Vibrational entropy (J/(K mol of atoms)) | 22.63 | ±0.18 | supercell, mesh and strain; the overall force ratio to DFT |
| Static bulk modulus (GPa) | 24.5 | ±0.3 | supercell, mesh and strain; the overall force ratio to DFT |
| Cp (J/(g K)) | 0.589 | ±0.009 | supercell, mesh and strain; the expansion's bar |
| Debye temperature of the hot limit, from the mean square frequency (K) | 1457 | not calculated | nothing |

Linear expansion of S4 at 300 K, to first order (10⁻⁶/K)
| Run | Along a | Along b | Along c | Least principal value | Middle | Greatest |
| --- | --- | --- | --- | --- | --- | --- |
| Main | 60.9 | 29.5 | −10.4 | −11.6 | 29.5 | 62.5 |
| Repeated with other settings | 27.0 | 43.3 | 8.4 | 7.9 | 27.6 | 43.3 |

Against temperature
| T (K) | Volume expansion, first order (10⁻⁶/K) | Volume expansion, quasi-harmonic over volume (10⁻⁶/K) | Cp, first order (J/(g K)) | Bulk modulus, quasi-harmonic over volume (GPa) |
| --- | --- | --- | --- | --- |
| 100 | 55.4 | 47.1 | 0.359 | 25.9 |
| 200 | 74.8 | 56.2 | 0.497 | 27.2 |
| 300 | 80.3 | none | 0.589 | none |
| 400 | 82.8 | none | 0.666 | none |

Sources of the error bar on the first-order volume expansion of S4, added in quadrature
| Source | Arithmetic | Change (10⁻⁶/K) |
| --- | --- | --- |
| supercell, mesh and strain | 78.73 − 80.35 | −1.62 |
| the two theories | (56.15 − 74.82) × 300/200 | −28.00 |
| the overall force ratio to DFT | 80.35 × (0.99²/0.95 − 1) | 2.55 |

Limits and warnings
No bar covers anharmonicity beyond the quasi-harmonic level or the functional's error. The test against DFT enters only as overall ratios of the forces in a fixed cell, and strains nothing, so the potential's error can be far over these bars, most of all in the bulk modulus.
With the force constants interpolated between the supercell's own wave vectors, S4 has imaginary modes down to 0.22i THz, which are left out of any sum that meets them. At q = (0, 0, 1/5) in the conventional cell's reciprocal axes, interpolation gives 0.22i THz, and a supercell that holds that wave vector gives 0.29 THz. So that mode is an artefact of the interpolation.
In S4 58% of the rms force at 600 K isn't harmonic, so its values at that temperature and above are rough.
For H in S4 51% of the rms force isn't harmonic at 100 K, so that element's motion is rough from there.
No separate long-range electric term is added to the phonons, so the splitting of longitudinal from transverse optical modes is missing at Γ and rough near it.
Values above room temperature assume that the phase survives.

Wall time and hardware
The relaxation and the phonons at rest, under strain and at each volume, with their tests, in the learned potential, for S4 (62 atoms in the cell): 63 s on one H100 and 20 CPU cores, both shared with up to five other calculations.


The quasi-harmonic bulk modulus rises on warming here, which is suspect. The scan over volume keeps the shape of least static
  energy at each volume, and not that of least free energy. In another structure, where that was tested by freeing all six
  strains, it had left the expansion above 300 K too low. So the quasi-harmonic values are rough, most of all when hot.